# A search under pressure: BaReMo5

DFT here is VASP in r²SCAN+rVV10.

P2 at 13 GPa, as DFT relaxed it:
Pmm2; a 3.104, b 6.193, c 36.662, α 90.0, β 90.0, γ 90.0
Ba 1b 0.000 0.500 0.323
Ba 1c 0.500 0.000 0.404
Ba 2g 0.000 0.254 0.243
Ba 1c 0.500 0.000 0.319
Ba 1d 0.500 0.500 0.404
Re 1d 0.500 0.500 0.014
Re 1d 0.500 0.500 0.097
Re 2g 0.000 0.251 0.469
Re 1c 0.500 0.000 0.180
Re 1d 0.500 0.500 0.760
Mo 2g 0.000 0.249 0.057
Mo 2g 0.000 0.249 0.973
Mo 2g 0.000 0.249 0.142
Mo 1d 0.500 0.500 0.179
Mo 1c 0.500 0.000 0.506
Mo 2g 0.000 0.250 0.550
Mo 2g 0.000 0.250 0.635
Mo 1c 0.500 0.000 0.676
Mo 1c 0.500 0.000 0.591
Mo 1c 0.500 0.000 0.760
Mo 2g 0.000 0.250 0.803
Mo 2g 0.000 0.250 0.719
Mo 2g 0.000 0.250 0.888
Mo 1c 0.500 0.000 0.929
Mo 1c 0.500 0.000 0.845
Mo 1c 0.500 0.000 0.014
Mo 1c 0.500 0.000 0.098
Mo 1d 0.500 0.500 0.506
Mo 1d 0.500 0.500 0.676
Mo 1d 0.500 0.500 0.591
Mo 1d 0.500 0.500 0.930
Mo 1d 0.500 0.500 0.845
Ba has 9 to 11 neighbours at 3.05–3.58 Å; Re has 9 to 14 neighbours at 2.58–3.22 Å (uncounted ones from 3.09); Mo has 11 to 14 neighbours at 2.58–3.72 Å (uncounted ones from 3.10).

VASP's OSZICAR for P2 at 13 GPa, and the stress from its OUTCAR, to which the script adds a correction for the finite basis (the Pulay stress):
       N       E                     dE             d eps       ncg     rms          rms(c)
DAV:   1    -0.178601682714E+04   -0.17860E+04   -0.51477E+02 27441   0.101E+02    0.980E+01
DAV:   2    -0.200522904154E+04   -0.21921E+03   -0.43986E+03 27729   0.925E+01    0.188E+02
DAV:   3    -0.136959137471E+04    0.63564E+03   -0.14482E+03 27432   0.125E+02    0.730E+01
DAV:   4    -0.124355724995E+04    0.12603E+03   -0.57161E+02 29628   0.590E+01    0.614E+01
DAV:   5    -0.127873522412E+04   -0.35178E+02   -0.25978E+02 26622   0.483E+01    0.620E+01
DAV:   6    -0.128133703477E+04   -0.26018E+01   -0.92247E+01 28539   0.259E+01    0.601E+01
DAV:   7    -0.128452547964E+04   -0.31884E+01   -0.24900E+01 28638   0.104E+01    0.640E+01
DAV:   8    -0.129231156962E+04   -0.77861E+01   -0.18553E+01 25965   0.102E+01    0.631E+01
DAV:   9    -0.128929888887E+04    0.30127E+01   -0.78964E+00 28719   0.719E+00    0.696E+01
DAV:  10    -0.128909096333E+04    0.20793E+00   -0.33141E+00 29034   0.418E+00    0.651E+01
DAV:  11    -0.129418327969E+04   -0.50923E+01   -0.35820E+01 25470   0.215E+01    0.355E+01
DAV:  12    -0.130163511861E+04   -0.74518E+01   -0.31532E+01 26748   0.158E+01    0.461E+01
DAV:  13    -0.129339410948E+04    0.82410E+01   -0.11053E+01 26325   0.112E+01    0.362E+01
DAV:  14    -0.128667290722E+04    0.67212E+01   -0.11751E+01 26550   0.918E+00    0.363E+01
DAV:  15    -0.127979926834E+04    0.68736E+01   -0.12073E+01 26523   0.998E+00    0.189E+01
DAV:  16    -0.127690550275E+04    0.28938E+01   -0.73795E+00 27162   0.916E+00    0.125E+01
DAV:  17    -0.127655388653E+04    0.35162E+00   -0.30028E+00 27819   0.580E+00    0.761E+00
DAV:  18    -0.127657525889E+04   -0.21372E-01   -0.71232E-01 27657   0.267E+00    0.661E+00
DAV:  19    -0.127642205097E+04    0.15321E+00   -0.11999E+00 25209   0.479E+00    0.680E+00
DAV:  20    -0.127636270999E+04    0.59341E-01   -0.17026E+00 24714   0.657E+00    0.560E+00
DAV:  21    -0.127647890250E+04   -0.11619E+00   -0.88630E-01 28548   0.332E+00    0.809E+00
DAV:  22    -0.127648834274E+04   -0.94402E-02   -0.14865E-01 27774   0.120E+00    0.781E+00
DAV:  23    -0.127638176882E+04    0.10657E+00   -0.29876E-02 24984   0.926E-01    0.680E+00
DAV:  24    -0.127618338137E+04    0.19839E+00   -0.29847E-01 25452   0.244E+00    0.382E+00
DAV:  25    -0.127618272988E+04    0.65149E-03   -0.21498E-01 29295   0.148E+00    0.295E+00
DAV:  26    -0.127618718520E+04   -0.44553E-02   -0.46474E-02 27558   0.698E-01    0.236E+00
DAV:  27    -0.127617523061E+04    0.11955E-01   -0.20363E-02 27045   0.567E-01    0.191E+00
DAV:  28    -0.127616813988E+04    0.70907E-02   -0.91119E-03 27891   0.438E-01    0.156E+00
DAV:  29    -0.127615828365E+04    0.98562E-02   -0.18127E-02 27576   0.621E-01    0.907E-01
DAV:  30    -0.127615787353E+04    0.41013E-03   -0.11301E-02 29070   0.399E-01    0.679E-01
DAV:  31    -0.127615713185E+04    0.74167E-03   -0.73132E-03 28413   0.309E-01    0.515E-01
DAV:  32    -0.127615772523E+04   -0.59337E-03   -0.25325E-03 26289   0.301E-01    0.578E-01
DAV:  33    -0.127615710567E+04    0.61955E-03   -0.74073E-04 23706   0.129E-01    0.463E-01
DAV:  34    -0.127615743116E+04   -0.32548E-03   -0.47272E-04 25146   0.110E-01    0.436E-01
DAV:  35    -0.127615716500E+04    0.26616E-03   -0.20752E-04 21123   0.748E-02    0.409E-01
DAV:  36    -0.127615700037E+04    0.16463E-03   -0.39297E-04 21654   0.864E-02    0.385E-01
DAV:  37    -0.127615702644E+04   -0.26074E-04   -0.92781E-05 18009   0.395E-02    0.393E-01
DAV:  38    -0.127615691848E+04    0.10796E-03   -0.89079E-05 15021   0.493E-02    0.373E-01
DAV:  39    -0.127615690737E+04    0.11118E-04   -0.46088E-05 14049   0.255E-02
   1 F= -.12761569E+04 E0= -.12760960E+04  d E =-.121817E+00
  in kB     123.90577   124.41591   123.52995     0.00000     0.00000     0.00000
  external pressure =      123.95 kB  Pullay stress =        0.00 kB

P3 at 13 GPa, as DFT relaxed it:
Pmm2; a 3.104, b 6.194, c 36.635, α 90.0, β 90.0, γ 90.0
Ba 1c 0.500 0.000 0.323
Ba 1b 0.000 0.500 0.404
Ba 2h 0.500 0.247 0.242
Ba 1b 0.000 0.500 0.319
Ba 1a 0.000 0.000 0.404
Re 1a 0.000 0.000 0.013
Re 2h 0.500 0.249 0.468
Re 1b 0.000 0.500 0.845
Re 1b 0.000 0.500 0.180
Re 1a 0.000 0.000 0.845
Mo 2h 0.500 0.250 0.057
Mo 2h 0.500 0.250 0.972
Mo 2h 0.500 0.250 0.142
Mo 1a 0.000 0.000 0.180
Mo 1a 0.000 0.000 0.097
Mo 1b 0.000 0.500 0.506
Mo 2h 0.500 0.250 0.550
Mo 2h 0.500 0.250 0.635
Mo 1b 0.000 0.500 0.676
Mo 1b 0.000 0.500 0.591
Mo 1b 0.000 0.500 0.760
Mo 2h 0.500 0.250 0.804
Mo 2h 0.500 0.250 0.719
Mo 2h 0.500 0.250 0.888
Mo 1b 0.000 0.500 0.929
Mo 1b 0.000 0.500 0.013
Mo 1b 0.000 0.500 0.098
Mo 1a 0.000 0.000 0.506
Mo 1a 0.000 0.000 0.676
Mo 1a 0.000 0.000 0.591
Mo 1a 0.000 0.000 0.760
Mo 1a 0.000 0.000 0.929
Ba has 9 to 12 neighbours at 3.06–3.69 Å (uncounted ones from 3.71); Re has 9 to 14 neighbours at 2.58–3.22 Å (uncounted ones from 3.09); Mo has 11 or 14 neighbours at 2.58–3.72 Å (uncounted ones from 3.10).

VASP's OSZICAR for P3 at 13 GPa, and the stress from its OUTCAR, to which the script adds a correction for the finite basis (the Pulay stress):
DAV:  16    -0.127636889233E+04    0.12137E+00   -0.64660E-01 26010   0.321E+00    0.186E+01
DAV:  17    -0.127608370961E+04    0.28518E+00   -0.84597E-01 29727   0.283E+00    0.205E+01
DAV:  18    -0.127607246550E+04    0.11244E-01   -0.41196E-01 27333   0.198E+00    0.178E+01
DAV:  19    -0.127608159126E+04   -0.91258E-02   -0.14044E-01 25155   0.105E+00    0.195E+01
DAV:  20    -0.127608137533E+04    0.21593E-03   -0.41536E-02 27180   0.574E-01    0.188E+01
DAV:  21    -0.127607594488E+04    0.54304E-02   -0.10060E-02 26037   0.339E-01    0.185E+01
DAV:  22    -0.127605930693E+04    0.16638E-01   -0.17629E-02 25119   0.439E-01    0.162E+01
DAV:  23    -0.127604653047E+04    0.12776E-01   -0.63628E-02 26550   0.728E-01    0.143E+01
DAV:  24    -0.127603415551E+04    0.12375E-01   -0.19364E-02 24831   0.592E-01    0.131E+01
DAV:  25    -0.127603522615E+04   -0.10706E-02   -0.33794E-03 27891   0.149E-01    0.131E+01
DAV:  26    -0.127603584325E+04   -0.61709E-03   -0.60353E-04 21474   0.641E-02    0.131E+01
DAV:  27    -0.127603585269E+04   -0.94431E-05   -0.13620E-04 16317   0.302E-02    0.131E+01
DAV:  28    -0.127603825774E+04   -0.24050E-02   -0.94475E-04 24111   0.917E-02    0.128E+01
DAV:  29    -0.127603669360E+04    0.15641E-02   -0.13047E-02 24732   0.427E-01    0.121E+01
DAV:  30    -0.127603490982E+04    0.17838E-02   -0.73967E-03 29304   0.305E-01    0.116E+01
DAV:  31    -0.127603478825E+04    0.12157E-03   -0.91960E-04 26226   0.112E-01    0.116E+01
DAV:  32    -0.127603515661E+04   -0.36835E-03   -0.96722E-04 23526   0.985E-02    0.114E+01
DAV:  33    -0.127603652363E+04   -0.13670E-02   -0.44958E-04 20772   0.814E-02    0.116E+01
DAV:  34    -0.127602757763E+04    0.89460E-02   -0.63255E-03 24039   0.323E-01    0.103E+01
DAV:  35    -0.127601477652E+04    0.12801E-01   -0.27323E-02 26010   0.589E-01    0.823E+00
DAV:  36    -0.127601404802E+04    0.72850E-03   -0.93174E-03 28530   0.285E-01    0.741E+00
DAV:  37    -0.127601382721E+04    0.22081E-03   -0.13854E-03 27891   0.112E-01    0.720E+00
DAV:  38    -0.127601200170E+04    0.18255E-02   -0.29961E-03 25497   0.173E-01    0.649E+00
DAV:  39    -0.127600943129E+04    0.25704E-02   -0.29192E-03 26361   0.201E-01    0.581E+00
DAV:  40    -0.127600787435E+04    0.15569E-02   -0.12983E-03 28575   0.133E-01    0.539E+00
DAV:  41    -0.127600517494E+04    0.26994E-02   -0.91319E-04 28350   0.107E-01    0.530E+00
DAV:  42    -0.127600601497E+04   -0.84003E-03   -0.15928E-04 22356   0.576E-02    0.532E+00
DAV:  43    -0.127600588810E+04    0.12687E-03   -0.14526E-05 11979   0.217E-02    0.537E+00
DAV:  44    -0.127600810324E+04   -0.22151E-02   -0.47638E-03 25119   0.315E-01    0.550E+00
DAV:  45    -0.127601261504E+04   -0.45118E-02   -0.41042E-03 29808   0.226E-01    0.541E+00
DAV:  46    -0.127601789049E+04   -0.52755E-02   -0.37310E-03 28134   0.246E-01    0.515E+00
DAV:  47    -0.127608294101E+04   -0.65051E-01   -0.12238E-01 24714   0.157E+00    0.445E+00
DAV:  48    -0.127609118325E+04   -0.82422E-02   -0.39013E-02 28287   0.568E-01    0.482E+00
DAV:  49    -0.127608796021E+04    0.32230E-02   -0.40027E-03 27180   0.195E-01    0.482E+00
DAV:  50    -0.127606231682E+04    0.25643E-01   -0.55740E-03 25164   0.341E-01    0.433E+00
DAV:  51    -0.127604918389E+04    0.13133E-01   -0.70222E-03 28431   0.275E-01    0.413E+00
DAV:  52    -0.127599746732E+04    0.51717E-01   -0.59695E-02 24822   0.101E+00    0.277E+00
DAV:  53    -0.127601193260E+04   -0.14465E-01   -0.11541E-02 28107   0.500E-01    0.303E+00
DAV:  54    -0.127599632709E+04    0.15606E-01   -0.85729E-03 25326   0.398E-01    0.252E+00
DAV:  55    -0.127599419488E+04    0.21322E-02   -0.36131E-03 29682   0.179E-01    0.225E+00
DAV:  56    -0.127599293560E+04    0.12593E-02   -0.68143E-04 27207   0.810E-02    0.218E+00
DAV:  57    -0.127600291998E+04   -0.99844E-02   -0.69030E-03 24066   0.403E-01    0.302E+00
DAV:  58    -0.127599947073E+04    0.34492E-02   -0.19383E-03 28089   0.226E-01    0.290E+00
DAV:  59    -0.127599314801E+04    0.63227E-02   -0.28554E-03 25479   0.190E-01    0.258E+00
DAV:  60    -0.127599175928E+04    0.13887E-02   -0.94253E-04 28962   0.905E-02    0.245E+00
DAV:  61    -0.127599051981E+04    0.12395E-02   -0.37449E-04 24777   0.702E-02    0.249E+00
DAV:  62    -0.127597919536E+04    0.11324E-01   -0.20474E-02 25263   0.608E-01    0.147E+00
DAV:  63    -0.127597974230E+04   -0.54694E-03   -0.47454E-03 29196   0.231E-01    0.132E+00
DAV:  64    -0.127597877355E+04    0.96875E-03   -0.20917E-03 28035   0.158E-01    0.119E+00
DAV:  65    -0.127597822403E+04    0.54952E-03   -0.16048E-03 30087   0.136E-01    0.104E+00
DAV:  66    -0.127597845713E+04   -0.23310E-03   -0.47560E-04 24588   0.104E-01    0.105E+00
DAV:  67    -0.127597803759E+04    0.41954E-03   -0.10191E-03 24408   0.149E-01    0.101E+00
DAV:  68    -0.127597784138E+04    0.19621E-03   -0.44887E-04 28620   0.702E-02    0.100E+00
DAV:  69    -0.127597767914E+04    0.16224E-03   -0.15681E-04 21078   0.536E-02    0.922E-01
DAV:  70    -0.127597735503E+04    0.32411E-03   -0.26813E-04 23481   0.573E-02    0.902E-01
DAV:  71    -0.127597718494E+04    0.17008E-03   -0.34379E-04 23616   0.520E-02    0.908E-01
DAV:  72    -0.127597718885E+04   -0.39096E-05   -0.13907E-03 23607   0.147E-01    0.565E-01
DAV:  73    -0.127597704716E+04    0.14169E-03   -0.26435E-04 26361   0.629E-02    0.485E-01
DAV:  74    -0.127597705008E+04   -0.29109E-05   -0.30888E-05 13077   0.294E-02
   1 F= -.12759771E+04 E0= -.12759070E+04  d E =-.140050E+00
  in kB     124.00501   124.59030   124.35286     0.00000     0.00000     0.00000
  external pressure =      124.32 kB  Pullay stress =        0.00 kB

Re at 13 GPa, as DFT relaxed it:
P63/mmc; a 2.729, b 2.729, c 4.397, α 90.0, β 90.0, γ 120.0
Re 2c 0.333 0.667 0.250
Re has 12 neighbours at 2.70–2.73 Å.

VASP's OSZICAR for Re at 13 GPa, and the stress from its OUTCAR, to which the script adds a correction for the finite basis (the Pulay stress):
       N       E                     dE             d eps       ncg     rms          rms(c)
DAV:   1    -0.107719325320E+03   -0.10772E+03   -0.10616E+00  6784   0.998E+00    0.291E+01
DAV:   2    -0.107703978626E+03    0.15347E-01   -0.21176E-02  7564   0.115E+00    0.281E+01
DAV:   3    -0.107702364619E+03    0.16140E-02   -0.35620E-02  7020   0.139E+00    0.959E+00
DAV:   4    -0.107700467677E+03    0.18969E-02   -0.42134E-03  7076   0.627E-01    0.491E+00
DAV:   5    -0.107700607191E+03   -0.13951E-03   -0.22421E-04  7228   0.151E-01    0.188E+00
DAV:   6    -0.107700578807E+03    0.28384E-04   -0.24238E-05  7280   0.518E-02    0.559E-01
DAV:   7    -0.107700566510E+03    0.12297E-04   -0.25904E-06  6988   0.168E-02    0.461E-02
DAV:   8    -0.107700565068E+03    0.14415E-05   -0.21434E-08  3684   0.157E-03    0.998E-03
DAV:   9    -0.107700564473E+03    0.59466E-06   -0.99263E-09  3624   0.865E-04
   1 F= -.10770056E+03 E0= -.10769735E+03  d E =-.643461E-02
  in kB     109.73795   109.73795   141.01312     0.00000     0.00000     0.00000
  external pressure =      120.16 kB  Pullay stress =        0.00 kB

Mo at 13 GPa, as DFT relaxed it:
Im-3m; a 3.102, b 3.102, c 3.102, α 90.0, β 90.0, γ 90.0
Mo 2a 0.000 0.000 0.000
Mo has 14 neighbours at 2.69–3.10 Å.

VASP's OSZICAR for Mo at 13 GPa, and the stress from its OUTCAR, to which the script adds a correction for the finite basis (the Pulay stress):
       N       E                     dE             d eps       ncg     rms          rms(c)
DAV:   1    -0.266168869666E+02   -0.26617E+02   -0.16328E-01  7600   0.367E+00    0.486E-01
DAV:   2    -0.266172005887E+02   -0.31362E-03   -0.31310E-03  9304   0.571E-01    0.227E-01
DAV:   3    -0.266174872740E+02   -0.28669E-03   -0.42461E-04  9392   0.241E-01    0.686E-02
DAV:   4    -0.266175405161E+02   -0.53242E-04   -0.38617E-05  7424   0.526E-02    0.270E-02
DAV:   5    -0.266175476819E+02   -0.71658E-05   -0.81259E-06  7128   0.190E-02    0.450E-03
DAV:   6    -0.266175488498E+02   -0.11678E-05   -0.39139E-07  8064   0.493E-03    0.148E-03
DAV:   7    -0.266175487245E+02    0.12530E-06   -0.51158E-08  5112   0.199E-03
   1 F= -.26617549E+02 E0= -.26615771E+02  d E =-.355496E-02
  in kB     121.61506   121.61506   121.61506    -0.00000     0.00000    -0.00000
  external pressure =      121.62 kB  Pullay stress =        0.00 kB

Ba at 13 GPa, as DFT relaxed it:
Fm-3m; a 4.916, b 4.916, c 4.916, α 90.0, β 90.0, γ 90.0
Ba 4b 0.500 0.000 0.000
Ba has 12 neighbours at 3.48 Å.

VASP's OSZICAR for Ba at 13 GPa, and the stress from its OUTCAR, to which the script adds a correction for the finite basis (the Pulay stress):
       N       E                     dE             d eps       ncg     rms          rms(c)
DAV:   1    -0.263875217587E+02   -0.26388E+02   -0.24827E-01  5280   0.165E+00    0.444E-01
DAV:   2    -0.263877145644E+02   -0.19281E-03   -0.49580E-03  6656   0.235E-01    0.257E-01
DAV:   3    -0.263879324047E+02   -0.21784E-03   -0.15722E-03  5600   0.132E-01    0.656E-02
DAV:   4    -0.263879685307E+02   -0.36126E-04   -0.69331E-05  7232   0.278E-02    0.633E-02
DAV:   5    -0.263879738267E+02   -0.52960E-05   -0.68946E-05  5968   0.271E-02    0.399E-02
DAV:   6    -0.263879767213E+02   -0.28947E-05   -0.25419E-06  5888   0.536E-03    0.222E-02
DAV:   7    -0.263879788696E+02   -0.21483E-05   -0.83128E-07  5744   0.295E-03    0.438E-03
DAV:   8    -0.263879793513E+02   -0.48167E-06   -0.80725E-08  4448   0.105E-03    0.181E-03
DAV:   9    -0.263879791834E+02    0.16794E-06   -0.26641E-08  3456   0.521E-04
   1 F= -.26387979E+02 E0= -.26385072E+02  d E =-.581386E-02
  in kB     129.01471   129.01471   129.01471     0.00000     0.00000    -0.00000
  external pressure =      129.01 kB  Pullay stress =        0.00 kB
